# Inelastic neutron scattering: Sr6Eu3Mn2CoCl24, polymorph F1

The nominal charges in Sr6Eu3Mn2CoCl24 are Sr +2, Eu +2, Mn +2, Co +2 and Cl -1.

Inelastic neutron scattering of polymorph F1: peaks of a powder's coherent one-phonon spectrum at 20 K, from the learned potential's phonons, averaged over Q from 2 to 10 1/Å
Polymorph F1 is an ensemble of orderings, and the values are those of ordering F1-161 (P1, 36 atoms) alone. It stands for 64% of the weight at 300 K, which is its own and that of any other orderings that weren't calculated and are assigned to it. It is periodic, so disorder among the sites isn't included.
A peak is a bin, 0.56 meV wide, that stands over three combined standard errors above the dip between it and any higher one. The search starts after the first bin that lies wholly above 0.1 THz, and at most the ten highest are listed.
| Energy (meV) | THz | S (fm² per meV and atom) | Standard error of S over ten batches of directions |
| --- | --- | --- | --- |
| 6.4 | 1.55 | 0.4556 | ±0.0073 |
| 10.3 | 2.50 | 0.3524 | ±0.0077 |
| 12.6 | 3.04 | 0.4025 | ±0.0029 |
| 17.6 | 4.26 | 0.3587 | ±0.0044 |
| 19.8 | 4.80 | 0.3525 | ±0.0044 |
| 22.1 | 5.34 | 0.3627 | ±0.0085 |
| 24.3 | 5.88 | 0.2651 | ±0.0055 |
| 29.9 | 7.23 | 0.0872 | ±0.0023 |
| 32.2 | 7.77 | 0.0638 | ±0.0018 |
| 37.2 | 8.99 | 0.0801 | ±0.0010 |

Limits and warnings
The bars cover the sampling alone. Incoherent scattering, absorption, scattering by several phonons and the modes' widths are left out, as is which Q and E an instrument can reach.
In ordering F1-161 48% of the rms force at 600 K isn't harmonic, so its values at that temperature and above are rough.
For Mn in ordering F1-161 45% of the rms force isn't harmonic at 300 K, so that element's motion is rough from there.
In ordering F1-895 50% of the rms force at 600 K isn't harmonic, so its values at that temperature and above are rough.
For Mn in ordering F1-895 50% of the rms force isn't harmonic at 300 K, so that element's motion is rough from there.
No separate long-range electric term is added to the phonons, so the splitting of longitudinal from transverse optical modes is missing at Γ and rough near it.
Neutrons are strongly absorbed by natural Eu, and that absorption is left out.
The potential has no spins, and magnetic scattering is left out.
The scattering length of Eu is complex and depends on energy, and one real number is used for it.

Wall time and hardware
The phonons, the pair distributions and the neutron spectra together, in the learned potential, for ordering F1-161 (36 atoms in the cell): 21 s on one H100 and 20 CPU cores, both shared with up to five other calculations.
The phonons, the pair distributions and the neutron spectra together, in the learned potential, for ordering F1-895 (36 atoms in the cell): 15 s on one H100 and 20 CPU cores, both shared with up to five other calculations.
